# Phonons of AlCl3 in DFT: Al5Bi2Cl21

Calculated with VASP (r²SCAN+rVV10) and phonopy.

## The displacements

| Run | Atom | Displacement (Å) | Energy above the undisplaced cell (meV) | Restoring force over displacement (eV/Å²) | Electronic steps |
| --- | --- | --- | --- | --- | --- |
| 1 | Al 1 | 0.0173 0.0100 −0.0000 | 2.21 | 11.142 | 10 |
| 2 | Al 1 | −0.0063 0.0000 0.0190 | 2.04 | 10.227 | 11 |
| 3 | Cl 13 | 0.0173 0.0100 −0.0000 | −0.54 | 5.703 | 11 |
| 4 | Cl 13 | −0.0063 0.0000 0.0190 | 1.12 | 5.178 | 11 |
| 5 | Cl 25 | 0.0000 −0.0200 −0.0000 | 2.78 | 5.598 | 11 |
| 6 | Cl 25 | 0.0173 0.0100 −0.0000 | −0.50 | 5.737 | 11 |
| 7 | Cl 25 | −0.0063 0.0000 0.0190 | 2.44 | 7.932 | 10 |
| 8 | Al 1 | −0.0173 −0.0100 0.0000 | 2.22 | 11.012 | 11 |
| 9 | Cl 13 | −0.0173 −0.0100 0.0000 | 2.78 | 5.534 | 10 |
| 10 | Cl 13 | 0.0063 0.0000 −0.0190 | 0.94 | 5.142 | 11 |
| 11 | Cl 25 | −0.0000 0.0200 0.0000 | −0.50 | 5.756 | 10 |
| 12 | Cl 25 | −0.0173 −0.0100 0.0000 | 2.77 | 5.590 | 10 |
| 13 | Cl 25 | 0.0063 0.0000 −0.0190 | 0.80 | 8.315 | 10 |
| 14 | Al 1 | 0.0063 0.0000 −0.0190 | 2.04 | 10.227 | 10 |

## The run that the report quotes

```
DAV:   4    -0.373693300498E+03    0.62655E-03   -0.64058E-03   456   0.203E-01    0.373E-01
DAV:   5    -0.373693289396E+03    0.11102E-04   -0.96544E-04   480   0.677E-02    0.244E-01
DAV:   6    -0.373693251908E+03    0.37489E-04   -0.18017E-04   456   0.296E-02    0.363E-02
DAV:   7    -0.373693275239E+03   -0.23331E-04   -0.31196E-05   424   0.136E-02    0.475E-02
DAV:   8    -0.373693256237E+03    0.19002E-04   -0.84338E-06   400   0.660E-03    0.705E-03
DAV:   9    -0.373693259454E+03   -0.32177E-05   -0.43328E-07   240   0.188E-03    0.263E-03
DAV:  10    -0.373693259371E+03    0.83692E-07   -0.97122E-08   248   0.916E-04
   1 F= -.37369326E+03 E0= -.37369326E+03  d E =-.761954E-17
```

```
  FREE ENERGIE OF THE ION-ELECTRON SYSTEM (eV)
  ---------------------------------------------------
  free  energy   TOTEN  =      -373.69325937 eV

  energy  without entropy=     -373.69325937  energy(sigma->0) =     -373.69325937
 POSITION                                       TOTAL-FORCE (eV/Angst)
 -----------------------------------------------------------------------------------
      2.97583     -3.40548     -0.00319        -0.193042     -0.109795      0.000451
      5.91702      1.70559     -0.00633         0.007282      0.013095      0.000006
      0.00000     -8.53653      0.00000         0.013674      0.002024      0.000053
      1.03759     -3.41547      5.80464        -0.003872      0.001114     -0.004109
      3.99610      1.70559      5.80147         0.001324      0.002827      0.001418
     -1.92092     -8.53653      5.80781         0.002614      0.000564      0.001941
      2.95851     -6.82665     -0.00317        -0.015599      0.024387     -0.017996
      5.91702     -1.70559     -0.00633         0.044906      0.024370     -0.000006
      0.00000     -1.70559      0.00000         0.014531     -0.027939      0.018034
      1.03759     -6.82665      5.80464        -0.002794     -0.001750     -0.001092
      3.99610     -1.70559      5.80147         0.001385     -0.001658      0.001759
     -1.92092     -1.70559      5.80781         0.001632     -0.001213     -0.000385
      3.15431     -0.00000      4.47105         0.095151     -0.001248      0.025723
      6.11282     -5.12106      4.46788         0.095984      0.000674      0.026902
      0.19580     -5.12106      4.47421         0.097451     -0.000284      0.028185
      1.23339     -0.00000     10.27885         0.093221     -0.009396      0.027703
      4.19190     -5.12106     10.27569         0.095039      0.001550      0.025826
     -1.72512     -5.12106     10.28202         0.128524      0.025807      0.060035
      0.84179     -0.00000      1.33043        -0.098120      0.005209     -0.027490
      3.80030     -5.12106      1.32726        -0.082836      0.008661     -0.022354
      6.75881     -0.00000      1.32409        -0.100040     -0.005833     -0.028009
     -1.07913     -0.00000      7.13824        -0.096549      0.000283     -0.026984
      1.87938     -5.12106      7.13507        -0.094971      0.001182     -0.025758
      4.83789     -0.00000      7.13190        -0.096934     -0.000652     -0.028099
      4.01383      1.82476      1.31502         0.048049      0.080509     -0.027625
      6.97234     -3.29630      1.31185         0.037669      0.084461     -0.029481
      1.05532     -3.29630      1.31819         0.086385      0.097551     -0.062125
      2.09291      1.82476      7.12283         0.047397      0.082228     -0.029015
      5.05142     -3.29630      7.11966         0.046894      0.082816     -0.029196
     -0.86560     -3.29630      7.12599         0.047779      0.081583     -0.027832
     -0.01773     -8.41736      4.48645        -0.047606      0.081814      0.028072
      2.94078     -3.29630      4.48329        -0.045980      0.083385      0.029358
      5.89929      1.82476      4.48012        -0.047580      0.082121      0.028720
     -1.93864     -8.41736     10.29426        -0.049604      0.077937      0.028846
      1.01987     -3.29630     10.29110        -0.003920      0.083289     -0.002783
      3.97838      1.82476     10.28793        -0.051473      0.081185      0.027475
     -0.01773     -1.82476      4.48645        -0.047780     -0.082687      0.030052
      2.94078     -6.94582      4.48329        -0.047146     -0.082579      0.029057
      5.89929     -1.82476      4.48012        -0.047595     -0.081181      0.027129
     -1.93864     -1.82476     10.29426        -0.033224     -0.075077      0.023987
      1.01987     -6.94582     10.29110        -0.043661     -0.086595      0.029225
      3.97838     -1.82476     10.28793        -0.054130     -0.082709      0.029769
      4.01383     -1.82476      1.31502         0.069846     -0.045131      0.002842
      6.97234      3.29630      1.31185         0.042288     -0.082176     -0.028808
      1.05532     -6.94582      1.31819         0.044223     -0.085375     -0.027514
      2.09291     -1.82476      7.12283         0.046554     -0.081859     -0.027344
      5.05142      3.29630      7.11966         0.047460     -0.082467     -0.028861
     -0.86560     -6.94582      7.12599         0.047192     -0.083021     -0.029703
 -----------------------------------------------------------------------------------
    total drift:                               -0.000288      0.000001      0.000157
```

## Frequencies at the wave vectors that the supercell holds, in THz

(0.000, 0.000, 0.500): 0.83 0.87 1.87 3.50 3.53 4.21 5.08 5.18 5.24 5.32 5.93 6.00 7.40 7.48 7.69 7.71 9.11 9.28 9.39 9.69 9.70 11.72 11.73 14.85

(−0.333, −0.333, 0.000): 2.44 2.51 3.46 3.50 3.52 3.77 4.33 4.38 5.41 5.82 6.14 6.42 6.42 7.57 7.64 8.63 8.87 9.19 9.21 10.38 10.48 12.31 12.60 13.28

(0.333, 0.333, 0.500): 2.50 2.56 3.36 3.51 3.55 3.83 4.33 4.34 5.46 5.75 6.15 6.34 6.38 7.60 7.66 8.61 8.90 9.20 9.22 10.33 10.49 12.18 12.55 13.14

Further known sources of error: the mesh of k-points or wave vectors.
